# The linear electro-optic effect: KTlV6Ag2Au2O18, polymorph F1

The nominal charges in KTlV6Ag2Au2O18 are K +1, Tl +1, V +5, Ag +1, Au +1 and O -2.

## Ordering F1-3 (P1)

It stands for 68% of the polymorph at 300 K. Its modes are its own, so what follows isn't averaged with other orderings.

The modes are from r²SCAN+rVV10, and the response to a field from r²SCAN, in our DFT code.

A field changes the inverse of ε∞ by r times the field, which is the linear electro-optic effect. In a field too fast for the crystal to change its shape, r has two parts. The electrons' is −4d/n⁴ along a principal axis, from the second-harmonic tensor d that was calculated with the piezoelectricity. In pm/V, with the light's pairs xx, yy, zz, yz, xz and xy as rows and the field along x, y and z as columns, it is:

```
-0.637  -0.617  -0.436
 0.349   0.062   0.578
-0.050  -0.079  -0.655
 0.073   0.549  -0.103
-0.396   0.046  -0.048
-0.566   0.331   0.044
```

The ions' part comes from modes that both carry a dipole p and have a Raman tensor R. A field E moves the mode by p·E/ω², which changes ε∞ by 4πR/V times that. The dipoles and tensors are those calculated for the infrared and Raman spectra. Each mode gives the following to r₃₃, the largest entry of the whole, and to its own largest entry, in pm/V:

| cm⁻¹ | Symmetry | Size of p (e/√amu) | Size of R (Å²/√amu) | To r₃₃ | Its largest |
| --- | --- | --- | --- | --- | --- |
| 28.8 | A | 0.1669 | 0.156 | -0.1592 | 0.1681 |
| 33.4 | A | 0.0452 | 0.253 | 0.0127 | 0.0755 |
| 35.7 | A | 0.0984 | 0.607 | 0.0016 | 0.3807 |
| 37.2 | A | 0.0682 | 0.458 | 0.0526 | 0.0950 |
| 39.8 | A | 0.2364 | 0.569 | 0.0315 | 0.4930 |
| 42.1 | A | 0.0999 | 0.565 | 0.1178 | 0.1425 |
| 46.3 | A | 0.0210 | 0.505 | -0.0002 | 0.0252 |
| 47.3 | A | 0.0797 | 0.798 | -0.0197 | 0.2597 |
| 52.8 | A | 0.1494 | 0.709 | -0.1082 | 0.2538 |
| 54.4 | A | 0.1591 | 0.956 | 0.1439 | 0.3604 |
| 55.6 | A | 0.1229 | 0.815 | 0.0313 | 0.1644 |
| 57.6 | A | 0.1025 | 0.341 | -0.0097 | 0.0759 |
| 59.2 | A | 0.0832 | 0.520 | -0.0218 | 0.0674 |
| 59.9 | A | 0.0400 | 0.960 | -0.0220 | 0.0445 |
| 63.5 | A | 0.0946 | 0.980 | -0.0191 | 0.1738 |
| 64.1 | A | 0.1147 | 0.679 | 0.0849 | 0.1054 |
| 66.3 | A | 0.1505 | 0.672 | -0.0886 | 0.1686 |
| 67.6 | A | 0.1233 | 1.054 | 0.0369 | 0.1175 |
| 71.3 | A | 0.0848 | 0.801 | -0.0125 | 0.0933 |
| 73.8 | A | 0.1908 | 0.614 | 0.0333 | 0.1750 |
| 75.3 | A | 0.0354 | 0.523 | 0.0058 | 0.0210 |
| 79.2 | A | 0.1268 | 0.300 | 0.0015 | 0.0445 |
| 79.8 | A | 0.0707 | 0.690 | -0.0060 | 0.0402 |
| 80.8 | A | 0.1050 | 0.824 | -0.0558 | 0.0863 |
| 85.5 | A | 0.0407 | 0.300 | -0.0005 | 0.0107 |
| 87.3 | A | 0.0388 | 0.772 | -0.0029 | 0.0329 |
| 91.8 | A | 0.1606 | 1.461 | -0.0188 | 0.1558 |
| 95.1 | A | 0.4330 | 1.309 | -0.1497 | 0.3155 |
| 100.3 | A | 0.0210 | 1.511 | -0.0072 | 0.0198 |
| 102.8 | A | 0.2350 | 1.412 | -0.0684 | 0.1101 |
| 106.3 | A | 0.2003 | 1.242 | 0.0482 | 0.1452 |
| 108.3 | A | 0.0942 | 0.513 | -0.0203 | 0.0253 |
| 112.7 | A | 0.2880 | 1.661 | -0.1027 | 0.2413 |
| 113.2 | A | 0.1850 | 2.045 | -0.0086 | 0.2493 |
| 115.7 | A | 0.1519 | 1.432 | -0.0017 | 0.1047 |
| 117.5 | A | 0.1632 | 1.215 | 0.0323 | 0.0911 |
| 120.5 | A | 0.2537 | 1.138 | -0.0137 | 0.1229 |
| 123.2 | A | 0.3589 | 2.065 | -0.1174 | 0.2828 |
| 125.2 | A | 0.1856 | 1.259 | -0.0070 | 0.0925 |
| 128.5 | A | 0.3087 | 1.552 | -0.0448 | 0.2132 |
| 129.4 | A | 0.1545 | 1.156 | -0.0661 | 0.0904 |
| 137.5 | A | 0.2257 | 1.471 | 0.0225 | 0.0957 |
| 141.5 | A | 0.1736 | 1.431 | -0.0102 | 0.0638 |
| 144.2 | A | 0.1448 | 1.712 | 0.0101 | 0.0779 |
| 148.9 | A | 0.1142 | 1.017 | -0.0012 | 0.0440 |
| 153.7 | A | 0.2478 | 2.893 | -0.0708 | 0.1214 |
| 155.0 | A | 0.1735 | 0.862 | 0.0006 | 0.0403 |
| 155.9 | A | 0.3292 | 1.483 | -0.0351 | 0.1309 |
| 156.9 | A | 0.2634 | 2.374 | -0.0433 | 0.1614 |
| 161.4 | A | 0.2699 | 1.498 | -0.0506 | 0.1252 |
| 163.3 | A | 0.1568 | 1.221 | 0.0225 | 0.0357 |
| 166.7 | A | 0.2036 | 1.670 | 0.0119 | 0.0819 |
| 169.9 | A | 0.3919 | 2.084 | -0.0838 | 0.2249 |
| 172.6 | A | 0.3157 | 1.105 | -0.0043 | 0.1040 |
| 176.6 | A | 0.1609 | 2.048 | 0.0376 | 0.0576 |
| 178.9 | A | 0.1696 | 3.094 | -0.0238 | 0.1370 |
| 182.3 | A | 0.1799 | 1.532 | -0.0366 | 0.0523 |
| 187.7 | A | 0.2333 | 4.547 | 0.0667 | 0.1624 |
| 189.6 | A | 0.0316 | 1.107 | 0.0002 | 0.0064 |
| 192.1 | A | 0.3016 | 3.666 | 0.1378 | 0.1378 |
| 194.4 | A | 0.1453 | 1.747 | -0.0459 | 0.0459 |
| 200.1 | A | 0.0481 | 1.109 | -0.0008 | 0.0095 |
| 203.3 | A | 0.1706 | 4.235 | -0.0249 | 0.1285 |
| 209.1 | A | 0.2964 | 3.132 | -0.0477 | 0.1776 |
| 211.6 | A | 0.0816 | 2.617 | -0.0233 | 0.0243 |
| 212.4 | A | 0.0840 | 3.201 | -0.0426 | 0.0426 |
| 216.4 | A | 0.0507 | 1.839 | 0.0003 | 0.0154 |
| 217.6 | A | 0.1143 | 1.236 | -0.0007 | 0.0138 |
| 222.3 | A | 0.1302 | 2.912 | -0.0606 | 0.0606 |
| 225.4 | A | 0.1552 | 2.135 | 0.0061 | 0.0356 |
| 227.3 | A | 0.1686 | 2.163 | -0.0236 | 0.0458 |
| 230.5 | A | 0.0877 | 3.632 | 0.0045 | 0.0588 |
| 233.3 | A | 0.0408 | 3.654 | 0.0027 | 0.0276 |
| 235.8 | A | 0.1379 | 5.138 | -0.0093 | 0.0597 |
| 237.1 | A | 0.1436 | 2.383 | -0.0196 | 0.0299 |
| 243.4 | A | 0.2771 | 2.449 | 0.0162 | 0.0992 |
| 244.2 | A | 0.0772 | 2.893 | -0.0094 | 0.0212 |
| 245.8 | A | 0.1625 | 4.686 | 0.0068 | 0.0721 |
| 246.9 | A | 0.1864 | 3.362 | -0.0219 | 0.0671 |
| 249.3 | A | 0.3573 | 3.049 | -0.1382 | 0.1382 |
| 252.6 | A | 0.3568 | 2.685 | -0.0785 | 0.0785 |
| 259.8 | A | 0.1329 | 3.579 | 0.0322 | 0.0351 |
| 264.2 | A | 0.6214 | 4.684 | -0.0257 | 0.2547 |
| 266.2 | A | 0.0782 | 4.233 | -0.0317 | 0.0317 |
| 271.3 | A | 0.1440 | 10.421 | -0.0180 | 0.1357 |
| 273.9 | A | 0.6324 | 6.091 | 0.2166 | 0.2715 |
| 285.5 | A | 0.5731 | 7.074 | -0.3672 | 0.3672 |
| 290.4 | A | 0.7506 | 5.505 | 0.2173 | 0.2954 |
| 296.1 | A | 1.8374 | 4.543 | 0.4843 | 0.6088 |
| 301.3 | A | 0.4716 | 3.383 | -0.0148 | 0.0689 |
| 305.2 | A | 0.6137 | 4.152 | 0.0116 | 0.2250 |
| 308.6 | A | 0.4627 | 3.629 | -0.0032 | 0.0574 |
| 316.2 | A | 0.6387 | 1.341 | 0.0008 | 0.0410 |
| 317.2 | A | 1.3054 | 6.318 | -0.3467 | 0.4903 |
| 323.0 | A | 0.4581 | 2.850 | -0.0575 | 0.0625 |
| 325.1 | A | 0.3179 | 2.915 | -0.0071 | 0.0601 |
| 334.6 | A | 0.0308 | 1.697 | -0.0017 | 0.0023 |
| 341.3 | A | 0.0613 | 3.503 | -0.0041 | 0.0135 |
| 347.1 | A | 0.2946 | 2.365 | -0.0002 | 0.0375 |
| 352.2 | A | 0.1439 | 3.298 | -0.0223 | 0.0223 |
| 364.1 | A | 0.3580 | 2.156 | 0.0288 | 0.0441 |
| 366.0 | A | 0.1475 | 2.381 | 0.0032 | 0.0171 |
| 368.8 | A | 0.0906 | 2.019 | 0.0000 | 0.0096 |
| 371.0 | A | 0.3534 | 2.845 | 0.0321 | 0.0484 |
| 373.9 | A | 0.0834 | 2.228 | 0.0014 | 0.0110 |
| 376.8 | A | 0.2715 | 3.300 | 0.0210 | 0.0375 |
| 379.5 | A | 0.0989 | 4.423 | 0.0014 | 0.0251 |
| 384.5 | A | 0.1421 | 2.278 | 0.0062 | 0.0145 |
| 386.3 | A | 0.3993 | 4.465 | -0.0165 | 0.0770 |
| 393.5 | A | 0.3187 | 3.240 | -0.0196 | 0.0387 |
| 396.0 | A | 0.3663 | 2.260 | -0.0220 | 0.0233 |
| 397.2 | A | 0.1742 | 1.345 | 0.0046 | 0.0096 |
| 399.8 | A | 0.1986 | 3.553 | 0.0127 | 0.0233 |
| 404.1 | A | 0.8313 | 3.289 | -0.0584 | 0.1254 |
| 405.1 | A | 1.0460 | 2.101 | -0.0295 | 0.1212 |
| 410.4 | A | 0.6074 | 1.967 | -0.0179 | 0.0280 |
| 412.4 | A | 0.5899 | 5.117 | -0.0507 | 0.1293 |
| 417.7 | A | 0.3613 | 3.455 | 0.0005 | 0.0357 |
| 419.0 | A | 0.4646 | 2.113 | 0.0046 | 0.0322 |
| 420.2 | A | 0.4892 | 4.761 | 0.0470 | 0.1044 |
| 423.5 | A | 0.3077 | 2.098 | -0.0122 | 0.0225 |
| 429.0 | A | 0.2529 | 2.745 | -0.0113 | 0.0229 |
| 432.7 | A | 0.1053 | 2.106 | 0.0046 | 0.0059 |
| 436.1 | A | 0.4272 | 8.593 | -0.1030 | 0.1233 |
| 439.9 | A | 0.6142 | 2.075 | 0.0088 | 0.0327 |
| 442.2 | A | 0.2859 | 1.908 | -0.0085 | 0.0186 |
| 444.1 | A | 0.5720 | 3.752 | -0.0851 | 0.0851 |
| 447.5 | A | 0.4408 | 6.241 | -0.0205 | 0.0895 |
| 452.5 | A | 0.9162 | 2.028 | 0.0014 | 0.0578 |
| 453.4 | A | 0.6676 | 3.478 | 0.0167 | 0.0872 |
| 464.3 | A | 0.5225 | 2.964 | -0.0020 | 0.0433 |
| 466.4 | A | 0.3288 | 2.519 | 0.0075 | 0.0294 |
| 470.6 | A | 0.5216 | 2.624 | 0.0148 | 0.0371 |
| 473.9 | A | 0.2808 | 3.375 | 0.0080 | 0.0307 |
| 474.8 | A | 0.3124 | 3.142 | -0.0011 | 0.0226 |
| 480.0 | A | 0.4849 | 3.637 | -0.0025 | 0.0732 |
| 481.5 | A | 0.9088 | 3.455 | -0.0375 | 0.0700 |
| 484.9 | A | 1.1879 | 2.272 | -0.0301 | 0.0484 |
| 494.0 | A | 1.7520 | 6.912 | -0.0140 | 0.4514 |
| 499.4 | A | 3.7727 | 5.503 | -0.3293 | 0.4697 |
| 512.8 | A | 1.9361 | 4.846 | 0.0177 | 0.1952 |
| 520.3 | A | 1.0827 | 7.867 | 0.0608 | 0.1909 |
| 524.1 | A | 1.0785 | 15.620 | 0.3122 | 0.3141 |
| 652.0 | A | 0.3305 | 4.782 | -0.0036 | 0.0186 |
| 666.0 | A | 0.3878 | 3.016 | 0.0025 | 0.0178 |
| 671.1 | A | 0.4999 | 7.854 | 0.0213 | 0.0494 |
| 685.0 | A | 0.4876 | 4.616 | -0.0021 | 0.0428 |
| 702.4 | A | 0.5807 | 3.902 | -0.0052 | 0.0330 |
| 708.8 | A | 1.1715 | 9.302 | 0.0187 | 0.0998 |
| 713.2 | A | 0.5096 | 17.798 | -0.0566 | 0.0807 |
| 726.4 | A | 1.2124 | 7.457 | -0.0538 | 0.1175 |
| 730.9 | A | 1.2608 | 10.856 | -0.0582 | 0.1775 |
| 745.6 | A | 1.2054 | 10.676 | -0.0239 | 0.1881 |
| 752.1 | A | 0.3660 | 3.213 | -0.0005 | 0.0160 |
| 760.9 | A | 0.8755 | 16.655 | 0.0680 | 0.1727 |
| 777.8 | A | 0.2807 | 6.860 | -0.0104 | 0.0212 |
| 783.4 | A | 0.7711 | 14.561 | -0.0217 | 0.0970 |
| 788.1 | A | 0.3184 | 2.716 | 0.0014 | 0.0145 |
| 795.5 | A | 1.0939 | 10.954 | 0.0054 | 0.1262 |
| 812.2 | A | 1.2559 | 8.814 | 0.0046 | 0.1229 |
| 827.4 | A | 0.2597 | 19.705 | -0.0198 | 0.0528 |
| 846.7 | A | 0.9810 | 10.253 | 0.0075 | 0.1118 |
| 859.6 | A | 1.6395 | 12.408 | 0.0460 | 0.2138 |
| 862.2 | A | 0.9447 | 10.694 | -0.0181 | 0.1315 |
| 876.0 | A | 1.5323 | 5.280 | 0.0199 | 0.0992 |
| 882.3 | A | 0.7734 | 17.747 | -0.0029 | 0.1292 |
| 883.7 | A | 0.4884 | 10.688 | 0.0012 | 0.0338 |
| 894.5 | A | 0.4532 | 6.100 | 0.0001 | 0.0316 |
| 904.0 | A | 0.5621 | 14.983 | -0.0052 | 0.0902 |
| 909.0 | A | 0.9227 | 6.609 | -0.0101 | 0.0647 |
| 921.7 | A | 0.8582 | 9.138 | -0.0107 | 0.0976 |
| 922.6 | A | 0.2665 | 22.498 | 0.0174 | 0.0547 |
| 931.6 | A | 0.6221 | 10.721 | 0.0130 | 0.0573 |
| 934.0 | A | 0.8495 | 18.386 | -0.0180 | 0.1211 |
| 950.2 | A | 0.3663 | 10.288 | -0.0169 | 0.0281 |
| 962.3 | A | 0.2640 | 21.805 | 0.0094 | 0.0386 |
| 973.1 | A | 0.5078 | 35.781 | -0.0116 | 0.1332 |

Together with the electrons' part, the tensor at zero strain is:

```
 0.271  -0.957  -1.041
-0.331  -0.844   0.897
 0.373  -0.850  -2.041
-0.619   1.118  -0.701
-0.625   0.275  -0.286
-0.927   0.481   0.441
```

So r₃₃ is -0.655 from the electrons plus -1.386 from the ions, or -2.041 pm/V. The estimate for d gives an error of 0.018, an error of 1.45 Å² in each atom's Raman slopes 0.317, the tests of the frequencies 0.005 and the error of ε∞ 0.029, which is 0.319 in quadrature. A slow field also strains the crystal, which adds a part that isn't included. The light's frequency is taken as zero.

The error bars are numerical, and rounded up. They leave out the functional's own error, which is usually the larger, and all effects of temperature.

## Ordering F1-2 (P1)

It stands for 32% of the polymorph at 300 K. Its modes are its own, so what follows isn't averaged with other orderings.

The modes are from r²SCAN+rVV10, and the response to a field from r²SCAN, in our DFT code.

A field changes the inverse of ε∞ by r times the field, which is the linear electro-optic effect. In a field too fast for the crystal to change its shape, r has two parts. The electrons' is −4d/n⁴ along a principal axis, from the second-harmonic tensor d that was calculated with the piezoelectricity. In pm/V, with the light's pairs xx, yy, zz, yz, xz and xy as rows and the field along x, y and z as columns, it is:

```
-0.478  -0.417  -0.232
 0.350  -0.029   0.396
-0.055  -0.093  -0.660
 0.187   0.378  -0.103
-0.202   0.182  -0.051
-0.369   0.351   0.187
```

The ions' part comes from modes that both carry a dipole p and have a Raman tensor R. A field E moves the mode by p·E/ω², which changes ε∞ by 4πR/V times that. The dipoles and tensors are those calculated for the infrared and Raman spectra. Each mode gives the following to r₃₃, the largest entry of the whole, and to its own largest entry, in pm/V:

| cm⁻¹ | Symmetry | Size of p (e/√amu) | Size of R (Å²/√amu) | To r₃₃ | Its largest |
| --- | --- | --- | --- | --- | --- |
| 30.1 | A | 0.1796 | 0.123 | 0.0058 | 0.1515 |
| 31.8 | A | 0.1132 | 0.469 | 0.0031 | 0.2118 |
| 37.2 | A | 0.0479 | 0.311 | -0.0199 | 0.0523 |
| 39.8 | A | 0.2400 | 0.630 | 0.0130 | 0.5405 |
| 40.0 | A | 0.0837 | 0.477 | 0.1354 | 0.1734 |
| 42.9 | A | 0.1002 | 0.359 | -0.0070 | 0.1058 |
| 47.1 | A | 0.0446 | 0.550 | -0.0134 | 0.0867 |
| 49.5 | A | 0.0981 | 0.557 | 0.0068 | 0.1421 |
| 52.4 | A | 0.1325 | 1.041 | 0.0065 | 0.4238 |
| 54.9 | A | 0.1103 | 0.971 | 0.1254 | 0.1254 |
| 57.2 | A | 0.0667 | 0.357 | -0.0046 | 0.0549 |
| 58.5 | A | 0.0585 | 0.765 | -0.0252 | 0.0895 |
| 60.2 | A | 0.0924 | 0.858 | 0.0358 | 0.0967 |
| 63.3 | A | 0.1071 | 0.892 | -0.0126 | 0.1204 |
| 64.9 | A | 0.1185 | 1.050 | 0.0164 | 0.1483 |
| 65.5 | A | 0.0753 | 0.885 | 0.0234 | 0.0715 |
| 67.7 | A | 0.0340 | 0.799 | -0.0086 | 0.0438 |
| 70.9 | A | 0.1298 | 0.468 | -0.0117 | 0.1090 |
| 73.5 | A | 0.1042 | 0.831 | 0.0727 | 0.0727 |
| 74.9 | A | 0.1106 | 0.602 | -0.0414 | 0.0989 |
| 77.4 | A | 0.0968 | 0.417 | 0.0061 | 0.0552 |
| 78.2 | A | 0.1162 | 0.605 | -0.0106 | 0.1067 |
| 80.3 | A | 0.0638 | 0.659 | -0.0143 | 0.0561 |
| 82.8 | A | 0.1125 | 0.612 | -0.0024 | 0.1152 |
| 84.1 | A | 0.1320 | 0.570 | -0.0004 | 0.0487 |
| 88.1 | A | 0.2701 | 0.817 | 0.1058 | 0.2042 |
| 92.2 | A | 0.0609 | 0.764 | 0.0070 | 0.0316 |
| 95.9 | A | 0.3093 | 0.949 | 0.0194 | 0.1842 |
| 102.3 | A | 0.2031 | 1.794 | -0.0842 | 0.2483 |
| 104.8 | A | 0.0874 | 0.449 | 0.0001 | 0.0217 |
| 109.2 | A | 0.1415 | 2.054 | -0.0778 | 0.1008 |
| 109.8 | A | 0.1620 | 1.556 | 0.0424 | 0.1070 |
| 112.8 | A | 0.1101 | 0.689 | 0.0031 | 0.0413 |
| 115.7 | A | 0.2637 | 1.308 | -0.0550 | 0.1765 |
| 117.9 | A | 0.2007 | 0.895 | -0.0065 | 0.0915 |
| 119.0 | A | 0.3587 | 1.366 | -0.0770 | 0.2272 |
| 122.9 | A | 0.2166 | 0.687 | -0.0080 | 0.0727 |
| 124.1 | A | 0.3536 | 2.237 | -0.1450 | 0.3607 |
| 126.9 | A | 0.3572 | 1.263 | -0.0649 | 0.1652 |
| 129.5 | A | 0.2138 | 1.086 | -0.0096 | 0.1083 |
| 133.3 | A | 0.2622 | 1.055 | -0.0642 | 0.0688 |
| 139.4 | A | 0.1444 | 1.130 | 0.0008 | 0.0440 |
| 144.7 | A | 0.0669 | 2.711 | -0.0226 | 0.0706 |
| 145.2 | A | 0.1908 | 1.346 | -0.0810 | 0.0810 |
| 148.5 | A | 0.1667 | 1.595 | -0.0365 | 0.0588 |
| 152.2 | A | 0.1280 | 1.137 | -0.0057 | 0.0330 |
| 152.8 | A | 0.3172 | 2.213 | -0.0978 | 0.2231 |
| 154.9 | A | 0.2318 | 2.364 | -0.0179 | 0.1573 |
| 158.4 | A | 0.3661 | 1.157 | 0.0013 | 0.1517 |
| 160.5 | A | 0.2876 | 2.033 | -0.1383 | 0.1383 |
| 163.3 | A | 0.1799 | 1.546 | -0.0062 | 0.0742 |
| 167.1 | A | 0.2278 | 1.813 | 0.0002 | 0.0904 |
| 170.4 | A | 0.2488 | 0.696 | -0.0067 | 0.0333 |
| 174.4 | A | 0.3698 | 1.007 | -0.0038 | 0.1188 |
| 175.8 | A | 0.1414 | 1.827 | -0.0412 | 0.0458 |
| 180.9 | A | 0.0860 | 2.339 | -0.0067 | 0.0591 |
| 184.5 | A | 0.1014 | 1.643 | 0.0269 | 0.0285 |
| 186.7 | A | 0.1471 | 1.055 | 0.0002 | 0.0175 |
| 188.9 | A | 0.2202 | 4.599 | 0.0822 | 0.1375 |
| 190.8 | A | 0.0743 | 2.952 | 0.0011 | 0.0357 |
| 196.8 | A | 0.1053 | 1.724 | 0.0039 | 0.0212 |
| 198.1 | A | 0.1079 | 2.608 | -0.0228 | 0.0551 |
| 203.7 | A | 0.1543 | 1.792 | 0.0195 | 0.0447 |
| 204.3 | A | 0.0967 | 2.381 | 0.0245 | 0.0382 |
| 207.1 | A | 0.0833 | 2.589 | -0.0066 | 0.0300 |
| 212.1 | A | 0.2137 | 1.794 | -0.0639 | 0.0639 |
| 215.0 | A | 0.2093 | 2.977 | 0.0546 | 0.0626 |
| 218.6 | A | 0.0800 | 2.495 | 0.0002 | 0.0260 |
| 221.8 | A | 0.1108 | 2.664 | -0.0032 | 0.0261 |
| 223.4 | A | 0.0719 | 2.056 | 0.0078 | 0.0268 |
| 224.8 | A | 0.1581 | 2.696 | 0.0071 | 0.0457 |
| 230.2 | A | 0.0573 | 3.361 | -0.0091 | 0.0337 |
| 232.4 | A | 0.1726 | 3.428 | 0.0070 | 0.0534 |
| 234.9 | A | 0.0797 | 4.077 | 0.0042 | 0.0445 |
| 236.4 | A | 0.1435 | 2.236 | 0.0269 | 0.0363 |
| 239.2 | A | 0.1791 | 2.210 | -0.0153 | 0.0447 |
| 241.0 | A | 0.2332 | 1.494 | -0.0448 | 0.0448 |
| 246.3 | A | 0.3890 | 3.676 | 0.0485 | 0.1998 |
| 247.2 | A | 0.1427 | 2.343 | -0.0021 | 0.0413 |
| 250.1 | A | 0.1842 | 5.726 | -0.0869 | 0.0977 |
| 255.8 | A | 0.4414 | 2.862 | -0.0196 | 0.1180 |
| 260.6 | A | 0.1663 | 2.571 | -0.0018 | 0.0358 |
| 262.4 | A | 0.3089 | 2.984 | -0.0314 | 0.0602 |
| 270.5 | A | 0.6967 | 5.230 | 0.1522 | 0.2656 |
| 271.9 | A | 0.3670 | 8.260 | -0.1489 | 0.2031 |
| 276.6 | A | 0.6505 | 7.040 | 0.0954 | 0.5178 |
| 282.5 | A | 0.1929 | 8.045 | 0.1244 | 0.1244 |
| 285.3 | A | 0.7819 | 6.358 | -0.3470 | 0.3859 |
| 298.6 | A | 1.6339 | 3.425 | 0.2179 | 0.4062 |
| 303.7 | A | 0.3972 | 3.320 | 0.0313 | 0.0943 |
| 305.3 | A | 0.4884 | 5.073 | 0.0938 | 0.2146 |
| 307.8 | A | 1.1730 | 5.833 | -0.0413 | 0.5066 |
| 317.0 | A | 0.5868 | 5.003 | 0.1554 | 0.1554 |
| 320.9 | A | 0.3751 | 2.094 | 0.0390 | 0.0390 |
| 323.6 | A | 0.8394 | 2.535 | 0.0044 | 0.1515 |
| 330.2 | A | 0.1711 | 3.897 | -0.0353 | 0.0353 |
| 332.0 | A | 0.6397 | 3.283 | -0.0568 | 0.0863 |
| 338.3 | A | 0.4066 | 2.805 | -0.0141 | 0.0742 |
| 348.4 | A | 0.3076 | 2.482 | 0.0028 | 0.0538 |
| 350.7 | A | 0.1900 | 3.055 | -0.0087 | 0.0242 |
| 352.2 | A | 0.4382 | 1.328 | 0.0114 | 0.0233 |
| 357.6 | A | 0.2586 | 3.728 | -0.0038 | 0.0609 |
| 365.4 | A | 0.3246 | 1.588 | 0.0012 | 0.0225 |
| 368.9 | A | 0.2131 | 1.674 | -0.0106 | 0.0199 |
| 371.8 | A | 0.1469 | 2.425 | 0.0030 | 0.0184 |
| 377.7 | A | 0.1966 | 3.233 | 0.0154 | 0.0227 |
| 381.6 | A | 0.0922 | 1.781 | -0.0003 | 0.0058 |
| 382.9 | A | 0.1840 | 2.533 | -0.0081 | 0.0119 |
| 387.8 | A | 0.2174 | 5.576 | 0.0004 | 0.0671 |
| 392.5 | A | 0.4202 | 0.939 | -0.0031 | 0.0149 |
| 395.5 | A | 0.2467 | 2.560 | 0.0038 | 0.0304 |
| 397.2 | A | 0.4959 | 1.746 | -0.0151 | 0.0390 |
| 400.7 | A | 1.0489 | 2.938 | 0.0061 | 0.1686 |
| 402.3 | A | 0.3788 | 3.177 | -0.0446 | 0.0663 |
| 403.4 | A | 1.1248 | 3.528 | -0.0850 | 0.1568 |
| 410.2 | A | 0.3690 | 2.561 | 0.0001 | 0.0478 |
| 411.0 | A | 0.3084 | 3.132 | -0.0027 | 0.0250 |
| 413.3 | A | 0.5616 | 7.873 | -0.1055 | 0.1479 |
| 418.6 | A | 0.3201 | 1.798 | -0.0166 | 0.0199 |
| 419.9 | A | 0.1817 | 3.107 | 0.0225 | 0.0225 |
| 425.9 | A | 0.2518 | 0.951 | 0.0005 | 0.0152 |
| 427.5 | A | 0.3832 | 1.918 | -0.0204 | 0.0261 |
| 432.1 | A | 0.4143 | 5.189 | -0.0677 | 0.0867 |
| 435.8 | A | 0.6222 | 3.946 | 0.0721 | 0.0734 |
| 437.1 | A | 0.2117 | 2.212 | 0.0078 | 0.0158 |
| 440.9 | A | 0.6519 | 5.057 | -0.1017 | 0.1233 |
| 445.2 | A | 0.5195 | 2.563 | -0.0172 | 0.0445 |
| 447.8 | A | 0.3956 | 2.277 | 0.0211 | 0.0256 |
| 452.5 | A | 0.2041 | 5.582 | 0.0130 | 0.0420 |
| 455.3 | A | 0.6315 | 4.314 | 0.0127 | 0.0850 |
| 457.6 | A | 0.2349 | 2.160 | -0.0068 | 0.0207 |
| 468.5 | A | 0.1480 | 3.267 | 0.0000 | 0.0221 |
| 471.2 | A | 0.8530 | 3.062 | -0.0250 | 0.0579 |
| 474.9 | A | 1.1015 | 4.270 | -0.1339 | 0.1339 |
| 476.7 | A | 0.8397 | 4.510 | -0.0152 | 0.1187 |
| 478.8 | A | 0.1341 | 2.681 | 0.0014 | 0.0088 |
| 480.9 | A | 0.7565 | 6.409 | -0.0436 | 0.1487 |
| 495.1 | A | 3.4790 | 3.869 | 0.0109 | 0.4580 |
| 500.2 | A | 1.6079 | 4.426 | -0.0787 | 0.2009 |
| 505.7 | A | 1.6930 | 6.527 | -0.1877 | 0.2140 |
| 510.4 | A | 1.2851 | 6.342 | -0.1201 | 0.1994 |
| 529.7 | A | 1.4252 | 13.241 | 0.2203 | 0.4310 |
| 532.1 | A | 1.5032 | 8.682 | 0.1298 | 0.1857 |
| 638.8 | A | 0.8580 | 5.449 | 0.0400 | 0.0767 |
| 662.5 | A | 0.0937 | 3.155 | -0.0016 | 0.0038 |
| 666.9 | A | 0.1953 | 4.350 | -0.0061 | 0.0085 |
| 685.9 | A | 0.5652 | 5.156 | -0.0387 | 0.0418 |
| 700.8 | A | 0.4730 | 6.481 | 0.0035 | 0.0472 |
| 708.4 | A | 0.6295 | 18.202 | -0.0556 | 0.1157 |
| 713.8 | A | 0.2488 | 7.041 | -0.0016 | 0.0325 |
| 716.5 | A | 1.0904 | 8.061 | -0.0110 | 0.0799 |
| 732.5 | A | 0.4632 | 5.878 | -0.0120 | 0.0386 |
| 743.3 | A | 1.7503 | 16.418 | -0.1032 | 0.4041 |
| 755.3 | A | 0.4463 | 4.871 | -0.0008 | 0.0315 |
| 772.1 | A | 0.6496 | 17.584 | -0.0034 | 0.1181 |
| 781.4 | A | 0.4295 | 6.052 | -0.0068 | 0.0197 |
| 784.5 | A | 0.3037 | 3.145 | 0.0015 | 0.0078 |
| 803.1 | A | 1.0492 | 8.090 | 0.0102 | 0.1093 |
| 809.0 | A | 0.9491 | 8.939 | 0.0306 | 0.0939 |
| 815.3 | A | 0.6485 | 6.712 | -0.0076 | 0.0737 |
| 827.0 | A | 1.2935 | 21.097 | 0.0554 | 0.3673 |
| 849.4 | A | 1.6954 | 6.127 | 0.0104 | 0.0932 |
| 862.0 | A | 1.4157 | 7.138 | -0.0214 | 0.1367 |
| 870.4 | A | 0.3355 | 5.785 | 0.0072 | 0.0223 |
| 877.2 | A | 1.4377 | 16.705 | 0.0325 | 0.2815 |
| 884.9 | A | 0.6459 | 11.726 | 0.0146 | 0.0698 |
| 888.6 | A | 1.2049 | 13.213 | -0.0041 | 0.1810 |
| 893.2 | A | 0.3002 | 4.606 | -0.0004 | 0.0183 |
| 901.6 | A | 0.3681 | 6.716 | 0.0005 | 0.0300 |
| 911.3 | A | 0.9423 | 8.745 | 0.0000 | 0.1184 |
| 916.3 | A | 0.5622 | 5.315 | -0.0067 | 0.0186 |
| 920.1 | A | 0.6711 | 18.916 | -0.0028 | 0.1142 |
| 925.2 | A | 0.5321 | 11.052 | -0.0120 | 0.0474 |
| 930.4 | A | 0.4174 | 15.579 | 0.0123 | 0.0646 |
| 943.5 | A | 0.3472 | 24.864 | -0.0276 | 0.0488 |
| 953.2 | A | 0.1222 | 5.347 | 0.0025 | 0.0030 |
| 966.1 | A | 0.5623 | 40.243 | 0.0033 | 0.1557 |

Together with the electrons' part, the tensor at zero strain is:

```
-0.159  -1.218  -1.059
-0.610  -0.527  -0.639
 0.453  -0.813  -1.646
-0.393   0.611  -0.631
-0.467   0.223  -0.164
-0.566   0.635   0.520
```

So r₃₃ is -0.660 from the electrons plus -0.986 from the ions, or -1.646 pm/V. The estimate for d gives an error of 0.001, an error of 0.519 Å² in each atom's Raman slopes 0.119, the tests of the frequencies 0.001 and the error of ε∞ 0.001, which is 0.119 in quadrature. A slow field also strains the crystal, which adds a part that isn't included. The light's frequency is taken as zero.

The error bars are numerical, and rounded up. They leave out the functional's own error, which is usually the larger, and all effects of temperature.
